# Powder patterns and thermal motion: KTlV6Ag2Au2O18, polymorph F3

DFT here is VASP in r²SCAN+rVV10.

The nominal charges in KTlV6Ag2Au2O18 are K +1, Tl +1, V +5, Ag +1, Au +1 and O -2.

Conventional cell of polymorph F3 at 300 K, from DFT's static cell and the learned potential's expansion by zero-point and thermal motion together
Polymorph F3's values are those of ordering F3-2 (P1, 60 atoms) alone. It stands for 99% of the weight at 300 K, which is its own and that of any other orderings that weren't calculated and are assigned to it. It is periodic, so disorder among the sites isn't included.
| Space group | a (Å) | b | c | α (°) | β | γ |
| --- | --- | --- | --- | --- | --- | --- |
| P1 | 8.442 | 10.168 | 10.651 | 113.4 | 101.8 | 92.7 |

Its highest X-ray peaks from 2θ = 3.1° to 70°, simulated for a wavelength of 1.5406 Å and lines 0.12° wide, each given by the reflection that adds the most at its top
| h k l | d (Å) | 2θ (°) | Peak's height (highest = 100) |
| --- | --- | --- | --- |
| 0 1 0 | 9.232 | 9.57 | 100 |
| 1 −3 0 | 3.027 | 29.49 | 50 |
| 1 −1 3 | 2.970 | 30.06 | 31 |
| 1 −2 3 | 2.934 | 30.44 | 40 |
| 2 0 −3 | 2.859 | 31.26 | 45 |
| 3 −1 0 | 2.723 | 32.87 | 30 |

Mean square displacements in F3 at 300 K, in the learned potential (Å²)
| O | K | V | Ag | Au | Tl |
| --- | --- | --- | --- | --- | --- |
| 0.0128 | 0.0159 | 0.0073 | 0.0274 | 0.0128 | 0.0250 |

Limits and warnings
Texture, absorption, anomalous scattering and diffuse scattering are left out.
The peaks' angles have no error bar, since the learned potential's relaxed structure is too far from DFT's for their lines to be compared.
Each ordering is periodic, so lines that come only from its order would be weaker, broader or absent in a disordered sample.
For these phonons DFT's structure of F3 was relaxed afresh in the learned potential, which changed it by 1.0% in volume and up to 0.34 Å in an atom's place. Only the thermal motion and expansion come from the result, which can differ from the search's structure too.
With the force constants interpolated between the supercell's own wave vectors, F3 has imaginary modes down to 0.08i THz, which are left out of any sum that meets them. At q = (1/8, −1/8, 0) in the conventional cell's reciprocal axes, interpolation gives 0.08i THz, and a supercell that holds that wave vector gives 0.26 THz. So that mode is an artefact of the interpolation.
For Ag in F3 48% of the rms force isn't harmonic at 300 K, so that element's motion is rough from there.
No separate long-range electric term is added to the phonons, so the splitting of longitudinal from transverse optical modes is missing at Γ and rough near it.
